# Powder patterns and thermal motion: Ba2AuF7, polymorph S3

DFT here is VASP in r²SCAN+rVV10.

The nominal charges in Ba2AuF7 are Ba +2, Au +3 and F -1.

Conventional cell of polymorph S3 at 300 K, from DFT's static cell and the learned potential's expansion by zero-point and thermal motion together
| Space group | a (Å) | b | c | α (°) | β | γ |
| --- | --- | --- | --- | --- | --- | --- |
| P1 | 5.394 | 6.699 | 28.104 | 82.8 | 85.0 | 90.0 |

Its highest X-ray peaks from 2θ = 3.1° to 70°, simulated for a wavelength of 1.5406 Å and lines 0.12° wide, each given by the reflection that adds the most at its top, and how far the learned potential's own cell would shift that
| h k l | d (Å) | 2θ (°) | Peak's height (highest = 100) | Shift in 2θ (°) |
| --- | --- | --- | --- | --- |
| −1 1 4 | 3.611 | 24.63 | 100 | 0.02 |
| 1 1 5 | 3.590 | 24.78 | 95 | −0.02 |
| 1 1 −4 | 3.357 | 26.53 | 73 | 0.05 |
| 1 −1 5 | 3.332 | 26.73 | 100 | 0.00 |
| 0 0 9 | 3.086 | 28.91 | 61 | −0.05 |
| 2 0 1 | 2.697 | 33.19 | 44 | 0.07 |

Mean square displacements in S3 at 300 K, in the learned potential (Å²)
| F | Ba | Au |
| --- | --- | --- |
| 0.0182 | 0.0092 | 0.0111 |

Limits and warnings
Texture, absorption, anomalous scattering and diffuse scattering are left out.
For Ba in S3 44% of the rms force isn't harmonic at 600 K, so that element's motion is rough from there.
No separate long-range electric term is added to the phonons, so the splitting of longitudinal from transverse optical modes is missing at Γ and rough near it.
